# Phonons of Cr2O3 in DFT: Cr2Se2O7

Calculated with VASP (r²SCAN+rVV10) and phonopy.

## The displacements

| Run | Atom | Displacement (Å) | Energy above the undisplaced cell (meV) | Restoring force over displacement (eV/Å²) | Electronic steps |
| --- | --- | --- | --- | --- | --- |
| 1 | O 1 | −0.0100 0.0173 0.0000 | 4.65 | 16.158 | 20 |
| 2 | O 1 | −0.0093 −0.0054 −0.0168 | 4.15 | 13.247 | 21 |
| 3 | Cr 49 | −0.0093 −0.0054 −0.0168 | 6.26 | 23.293 | 21 |
| 4 | O 1 | 0.0100 −0.0173 0.0000 | 4.67 | 15.616 | 21 |
| 5 | O 1 | 0.0093 0.0054 0.0168 | 4.00 | 12.655 | 21 |
| 6 | Cr 49 | 0.0093 0.0054 0.0168 | 5.95 | 22.863 | 21 |

## The run that the report quotes

```
DAV:  15    -0.100166062751E+04   -0.38337E-02   -0.12884E-02 26752   0.796E-01    0.232E-01
DAV:  16    -0.100166104254E+04   -0.41503E-03   -0.24671E-03 30128   0.241E-01    0.102E-01
DAV:  17    -0.100166111397E+04   -0.71430E-04   -0.45826E-04 27664   0.117E-01    0.632E-02
DAV:  18    -0.100166117256E+04   -0.58593E-04   -0.13866E-04 26008   0.472E-02    0.309E-02
DAV:  19    -0.100166120848E+04   -0.35922E-04   -0.37925E-05 20120   0.263E-02    0.187E-02
DAV:  20    -0.100166120465E+04    0.38312E-05   -0.79810E-06 14528   0.259E-02    0.731E-03
DAV:  21    -0.100166120240E+04    0.22533E-05   -0.29677E-06 13792   0.132E-02
   1 F= -.10016612E+04 E0= -.10016612E+04  d E =-.141244E-64  mag=    95.9998
```

```
  FREE ENERGIE OF THE ION-ELECTRON SYSTEM (eV)
  ---------------------------------------------------
  free  energy   TOTEN  =     -1001.66120240 eV

  energy  without entropy=    -1001.66120240  energy(sigma->0) =    -1001.66120240
 POSITION                                       TOTAL-FORCE (eV/Angst)
 -----------------------------------------------------------------------------------
      0.75261      4.18392     -7.86453        -0.017585     -0.002786     -0.038571
     -4.23631      4.18392     -7.86453         0.007559      0.002816     -0.001797
      3.24708     -0.13662     -7.86453         0.002670     -0.000646     -0.003252
     -1.74185     -0.13662     -7.86453         0.005663      0.009700     -0.000595
      3.24708      5.62410     -3.37051         0.004073      0.007612      0.005904
     -1.74185      5.62410     -3.37051        -0.000300      0.004422      0.004212
      5.74154      1.30356     -3.37051         0.003977      0.003865      0.001260
      0.75261      1.30356     -3.37051        -0.000930     -0.002077      0.006472
     -1.74185      5.89733     -7.86453        -0.001128     -0.007651     -0.005382
     -6.73077      5.89733     -7.86453         0.001038     -0.003542     -0.001312
      0.75261      1.57679     -7.86453        -0.009777     -0.026967     -0.048329
     -4.23631      1.57679     -7.86453         0.006236     -0.001489     -0.000456
      0.75261      7.33751     -3.37051         0.003248     -0.001334      0.002655
     -4.23631      7.33751     -3.37051         0.001236     -0.002801      0.001292
      3.24708      3.01697     -3.37051         0.006315     -0.002234      0.006811
     -1.74185      3.01697     -3.37051        -0.001312     -0.004122      0.004048
     -1.50522      2.88036     -7.86453        -0.050245     -0.021890     -0.055673
     -6.49415      2.88036     -7.86453        -0.002369      0.000420     -0.005518
      0.98924     -1.44018     -7.86453        -0.005828      0.002182     -0.002180
     -3.99969     -1.44018     -7.86453        -0.001605      0.001956     -0.003087
      0.98924      4.32054     -3.37051        -0.001694      0.002333      0.008652
     -3.99969      4.32054     -3.37051        -0.007448     -0.002113      0.003879
      3.48370     -0.00000     -3.37051        -0.000306     -0.006014      0.004566
     -1.50522     -0.00000     -3.37051        -0.005745     -0.001042      0.000319
     -0.75261      4.45715     -5.61752        -0.010538     -0.043596     -0.048141
     -5.74154      4.45715     -5.61752         0.002694     -0.001520     -0.002492
      1.74185      0.13662     -5.61752        -0.002947     -0.009590     -0.003593
     -3.24707      0.13662     -5.61752         0.000076      0.000461     -0.005111
      1.74185      5.89733     -1.12350         0.000532     -0.001928      0.004988
     -3.24707      5.89733     -1.12350        -0.010868     -0.005371      0.008022
      4.23631      1.57680     -1.12350        -0.001064     -0.001620      0.002637
     -0.75261      1.57680     -1.12350        -0.003480     -0.004596      0.001437
      1.50523      5.76071     -5.61752         0.005903      0.008571     -0.002271
     -3.48370      5.76071     -5.61752         0.002003      0.001871     -0.000986
      3.99969      1.44018     -5.61752         0.009840     -0.003123     -0.002803
     -0.98924      1.44018     -5.61752        -0.017195     -0.012066     -0.032753
      3.99969      7.20089     -1.12350         0.005215     -0.006710      0.009497
     -0.98924      7.20089     -1.12350         0.002781      0.000604      0.002642
      6.49415      2.88036     -1.12350         0.003011      0.001546      0.004265
      1.50522      2.88036     -1.12350         0.005552      0.000434      0.002602
      1.74185      2.74374     -5.61752        -0.072908     -0.010616     -0.054996
     -3.24707      2.74374     -5.61752        -0.000157      0.000111     -0.005320
      4.23631     -1.57680     -5.61752        -0.001742      0.007595     -0.001245
     -0.75261     -1.57680     -5.61752        -0.001965      0.002887     -0.001321
      4.23631      4.18392     -1.12350         0.000837      0.008147      0.009671
     -0.75261      4.18392     -1.12350        -0.002236      0.004604      0.001928
      6.73078     -0.13662     -1.12350         0.001271     -0.002087      0.005471
      1.74185     -0.13662     -1.12350        -0.001716      0.003002      0.001446
     -0.00935      2.87496     -6.53557         0.227464      0.132830      0.389952
     -4.98892      2.88036     -6.51873        -0.004443      0.001287      0.010828
      2.49446     -1.44018     -6.51873         0.003607      0.001948      0.011194
     -2.49446     -1.44018     -6.51873        -0.001227     -0.005025      0.010708
      2.49446      4.32054     -2.02471        -0.003122     -0.001702     -0.004589
     -2.49446      4.32054     -2.02471         0.005272     -0.001422     -0.000459
      4.98893     -0.00000     -2.02471        -0.000265     -0.000289      0.002643
      0.00000     -0.00000     -2.02471         0.006450      0.007444      0.001436
      2.49446      4.32054     -4.71632        -0.027158     -0.026228     -0.028010
     -2.49446      4.32054     -4.71632         0.016687      0.005230     -0.013559
      4.98893     -0.00000     -4.71632        -0.006776     -0.001928     -0.008080
      0.00000     -0.00000     -4.71632         0.005273      0.005880     -0.007432
      4.98893      5.76071     -0.22230         0.018215      0.011358     -0.122634
      0.00000      5.76071     -0.22230        -0.006396     -0.002888     -0.006397
      7.48339      1.44018     -0.22230         0.000792      0.000010     -0.004398
      2.49446      1.44018     -0.22230        -0.005393     -0.002487     -0.007128
      0.00000      5.76071     -6.96333        -0.002676     -0.013034      0.020067
     -4.98892      5.76071     -6.96333        -0.003482     -0.001786     -0.000707
      2.49446      1.44018     -6.96333        -0.002757      0.022920      0.031966
     -2.49446      1.44018     -6.96333        -0.049954     -0.041061      0.014384
      2.49446      7.20089     -2.46931        -0.003916     -0.003703     -0.012676
     -2.49446      7.20089     -2.46931        -0.000376      0.001013     -0.011311
      4.98893      2.88036     -2.46931        -0.003840     -0.001461     -0.011837
      0.00000      2.88036     -2.46931        -0.000314     -0.000076     -0.017821
     -2.49446      4.32054     -8.76574        -0.015654      0.032415     -0.010061
     -7.48339      4.32054     -8.76574         0.010620      0.000281      0.005981
      0.00000     -0.00000     -8.76574        -0.001708     -0.018148     -0.007989
     -4.98892     -0.00000     -8.76574         0.001591     -0.000833      0.004853
      0.00000      5.76071     -4.27172         0.003838     -0.016679     -0.004771
     -4.98892      5.76071     -4.27172         0.001572     -0.000743      0.004995
      2.49446      1.44018     -4.27172        -0.013194      0.024176     -0.014877
     -2.49446      1.44018     -4.27172         0.002633      0.007089      0.008236
 -----------------------------------------------------------------------------------
    total drift:                                0.003180      0.002110     -0.003511
```

## Frequencies at the wave vectors that the supercell holds, in THz

(0.000, 0.500, 0.500): 4.98 5.43 6.63 7.10 7.31 8.07 8.25 8.57 8.74 10.58 11.88 11.96 11.99 12.15 13.52 13.56 13.56 13.73 15.64 15.69 15.98 16.32 17.08 17.12 17.15 17.46 18.97 19.16 19.59 20.28

(0.000, 0.500, 0.000): 5.24 5.24 5.81 5.81 7.73 7.73 9.59 9.59 10.84 10.84 11.25 11.25 12.04 12.04 12.81 12.81 14.18 14.18 15.13 15.13 16.39 16.39 16.82 16.82 17.69 17.69 19.15 19.15 20.37 20.37

(0.000, 0.000, 0.500): 5.64 5.64 5.64 5.64 7.19 7.19 9.86 9.86 11.21 11.21 11.21 11.21 12.86 12.86 12.86 12.86 12.87 12.87 15.89 15.89 15.89 15.89 17.94 17.94 17.94 17.94 18.14 18.14 20.39 20.39

Further known sources of error: the phonons' missing dipole–dipole term.
